# A molecule's splitting by DFT for S52: Sn5PbCO4

Its self-consistent runs, the preliminary ones and those for corrections included. Energies and band edges depend on the cutoff and k-points, and different programs and functionals share no zero. A gap that is reported also takes in k-points off these meshes
| Program | Functional | Cutoff (eV) | Cell | Å³/atom | k-points | Energy (eV) | Band edges on its mesh (eV) | Pressure (GPa) | Largest force (eV/Å) |
| --- | --- | --- | --- | --- | --- | --- | --- | --- | --- |
| Our DFT code | r2scan | 500 | Pb4Sn20C4O16 | 21.189 | 7 | −178552.75573 |  | 0.622 | 0.1472 |
| Our DFT code | r2scan | 500 | Pb4Sn20C4O16 | 22.568 | 26 | −178553.03603 |  | −0.001 | 0.0067 |
| Our DFT code | r2scan | 500 | Pb4Sn20C4O16 | 22.569 | 26 | −178553.03610 |  | 0.000 | 0.0022 |
| Our DFT code | r2scan | 500 | Pb4Sn20C4O16 | 22.596 | 55 | −178553.01278 |  | 0.002 | 0.0084 |
| Our DFT code | r2scan | 500 | O16Sn20C4Pb4 | 41.192 | 11 | −178552.25129 |  | 0.002 | 0.8582 |
| Our DFT code | r2scan | 500 | O16Sn20C4Pb4 | 41.192 | 11 | −178552.26481 |  | −0.004 | 0.8616 |
| Our DFT code | r2scan | 500 | O16Sn20C4Pb4 | 41.192 | 11 | −178552.30743 |  | −0.030 | 0.2874 |
| Our DFT code | r2scan | 500 | H2 | 975.000 | 1 | −31.89127 | −10.8019 0.0807 | 0.000 | 0.0089 |
| Our DFT code | r2scan | 500 | O16Sn20C4Pb4H2 | 39.401 | 7 | −178582.97264 |  | −0.084 | 0.4315 |
| Our DFT code | r2scan | 500 | O16Sn20C4Pb4 | 41.192 | 7 | −178552.30985 |  | −0.029 | 0.2878 |
| Our DFT code | r2scan | 500 | O16Sn20C4Pb4H2 | 39.401 | 7 | −178582.79398 |  | −0.017 | 0.5760 |
| Our DFT code | r2scan | 500 | O16Sn20C4Pb4H2 | 39.401 | 7 | −178582.86711 |  | −0.076 | 0.2894 |
| Our DFT code | r2scan | 500 | O16Sn20C4Pb4H2 | 39.401 | 7 | −178582.40328 |  | 0.307 | 0.8833 |
| Our DFT code | r2scan | 500 | O16Sn20C4Pb4 | 41.192 | 7 | −178552.26696 |  | −0.003 | 0.8606 |
| Our DFT code | r2scan | 500 | O16Sn20C4Pb4H2 | 39.401 | 7 | −178582.40094 |  | 0.067 | 0.8410 |
| Our DFT code | r2scan | 500 | O16Sn20C4Pb4H2 | 39.401 | 7 | −178582.07423 |  | 0.122 | 0.8176 |
| Our DFT code | r2scan | 500 | O16Sn20C4Pb4H2 | 39.401 | 7 | −178582.98347 |  | −0.051 | 0.3773 |
| Our DFT code | r2scan | 500 | O16Sn20C4Pb4H2 | 39.401 | 7 | −178582.98455 |  | −0.030 | 0.5186 |
| Our DFT code | r2scan | 500 | O16Sn20C4Pb4H2 | 39.401 | 7 | −178582.98506 |  | −0.029 | 0.4746 |
| Our DFT code | r2scan | 500 | O16Sn20C4Pb4H2 | 39.401 | 7 | −178583.03055 |  | 0.007 | 0.5252 |
| Our DFT code | r2scan | 500 | O16Sn20C4Pb4H2 | 39.401 | 7 | −178584.20902 |  | −0.032 | 0.2906 |
| Our DFT code | r2scan | 500 | O16Sn20C4Pb4H2 | 39.401 | 7 | −178584.20971 |  | −0.037 | 0.3120 |
| Our DFT code | r2scan | 500 | O16Sn20C4Pb4H2 | 39.401 | 7 | −178584.20743 |  | −0.030 | 0.2951 |
| Our DFT code | r2scan | 500 | O16Sn20C4Pb4H2 | 39.401 | 7 | −178584.20166 |  | −0.021 | 0.2933 |
| Our DFT code | r2scan | 500 | O16Sn20C4Pb4H2 | 39.401 | 7 | −178584.20863 |  | −0.025 | 0.3182 |
| Our DFT code | r2scan | 500 | O16Sn20C4Pb4H2 | 39.401 | 7 | −178584.20723 |  | −0.015 | 0.3138 |
| Our DFT code | r2scan | 500 | O16Sn20C4Pb4H2 | 39.401 | 7 | −178584.16756 |  | −0.017 | 0.2978 |
| Our DFT code | r2scan | 500 | O16Sn20C4Pb4H2 | 39.401 | 7 | −178584.19823 |  | −0.014 | 0.2946 |
| Our DFT code | r2scan | 500 | O16Sn20C4Pb4H2 | 39.401 | 7 | −178583.28189 |  | −0.047 | 0.4091 |
| Our DFT code | r2scan | 500 | O16Sn20C4Pb4H2 | 39.401 | 16 | −178582.98741 |  | −0.028 | 0.4761 |
| Our DFT code | r2scan | 500 | O16Sn20C4Pb4 | 41.192 | 16 | −178552.31260 |  | −0.029 | 0.2871 |
| Our DFT code | r2scan | 500 | O16Sn20C4Pb4H2 | 39.401 | 16 | −178583.28392 |  | −0.046 | 0.4110 |
